# A swap for F1-1: MnVFeCl8

Its self-consistent runs, the preliminary ones and those for corrections included. Energies and band edges depend on the program, functional, cutoff and k-points. A gap that is reported also takes in k-points off these meshes
| Program | Functional | Cutoff (eV) | Cell | Å³/atom | k-points | Energy (eV) | Band edges on its mesh (eV) | Pressure (GPa) | Largest force (eV/Å) |
| --- | --- | --- | --- | --- | --- | --- | --- | --- | --- |
| Our DFT code | r2scan+rvv10 (spin) | 500 | Mn2Fe2V2Cl16 | 22.874 | 10 | −39966.34736 | 4.0908 4.6694 | −0.414 | 0.2549 |
| Our DFT code | r2scan+rvv10 (spin) | 500 | Mn2Fe2V2Cl16 | 22.666 | 12 | −39966.39716 | 4.2511 4.7666 | −0.002 | 0.0011 |
| Our DFT code | r2scan+rvv10 (spin) | 500 | Mn2Fe2V2Cl16 | 22.666 | 35 | −39966.39714 | 4.2590 4.7666 | −0.002 | 0.0011 |
| Our DFT code | r2scan+rvv10 (spin) | 500 | Mn2Fe2V2Cl16 | 22.666 | 24 | −39966.39716 | 4.2590 4.7666 | −0.002 | 0.0011 |
| Our DFT code | r2scan+rvv10 (spin) | 500 | Mn6V6Fe6Cl48 | 22.666 | 6 | −119898.97657 | 4.2900 4.7184 | −0.005 | 0.0150 |
| Our DFT code | r2scan+rvv10 (spin) | 500 | Mn6V6Fe6Cl48 | 22.666 | 6 | −119898.96822 | 4.2372 4.7024 | −0.011 | 0.1544 |
| Our DFT code | r2scan+rvv10 (spin) | 500 | Mn6V6Fe6Cl48 | 22.666 | 6 | −119898.86017 |  | 0.050 | 0.2516 |
| Our DFT code | r2scan+rvv10 (spin) | 500 | Fe6Mn6V6Cl48 | 22.666 | 6 | −119898.99629 |  | −0.007 | 0.0172 |
| Our DFT code | r2scan+rvv10 (spin) | 500 | Fe6Mn6V6Cl48 | 22.666 | 6 | −119898.85239 |  | 0.038 | 0.4758 |
| Our DFT code | r2scan+rvv10 (spin) | 500 | Fe6Mn6V6Cl48 | 22.666 | 6 | −119898.80767 |  | 0.041 | 0.3943 |
| Our DFT code | r2scan+rvv10 (spin) | 500 | V6Mn6Fe6Cl48 | 22.666 | 6 | −119898.91388 |  | −0.040 | 0.0125 |
| Our DFT code | r2scan+rvv10 (spin) | 500 | V6Mn6Fe6Cl48 | 22.666 | 6 | −119898.78977 |  | −0.007 | 0.2210 |
| Our DFT code | r2scan+rvv10 (spin) | 500 | V6Mn6Fe6Cl48 | 22.666 | 6 | −119898.72932 |  | 0.016 | 0.3519 |
| Our DFT code | r2scan+rvv10 (spin) | 500 | Mn2Fe2V2Cl16 | 22.666 | 55 | −39966.39716 | 4.2545 4.7666 | −0.002 | 0.0011 |
| Our DFT code | r2scan+rvv10 (spin) | 500 | Mn2Fe2V2Cl16 | 22.666 | 24 | −39966.39716 | 4.2590 4.7666 |  |  |
| Our DFT code | r2scan+rvv10 (spin) | 500 | Mn2Fe2V2Cl16 | 22.666 | 14 | −39966.39711 | 4.2511 4.7667 | −0.002 | 0.0010 |
| Our DFT code | r2scan+rvv10 (spin) | 500 | Fe6Mn6V6Cl48 | 22.666 | 19 | −119898.99638 |  | −0.007 | 0.0172 |
| Our DFT code | r2scan+rvv10 (spin) | 500 | Mn6V6Fe6Cl48 | 22.666 | 19 | −119898.97674 | 4.2944 4.7132 | −0.005 | 0.0153 |
| Our DFT code | r2scan+rvv10 (spin) | 500 | V6Mn6Fe6Cl48 | 22.666 | 19 | −119898.91404 |  | −0.040 | 0.0125 |
| Our DFT code | r2scan+rvv10 (spin) | 500 | Mn6Fe6V6Cl48 | 22.666 | 6 | −119899.19105 | 4.2502 4.7660 | −0.001 | 0.0104 |
